# More states and competing phases in DFT: In2Ni3Si3

DFT here is VASP in r²SCAN+rVV10.

S12, as DFT relaxed it:
P1; a 3.735, b 4.693, c 14.458, α 81.1, β 90.0, γ 90.0
In 0.500 0.869 0.098
In 0.499 0.991 0.902
In 0.999 0.497 0.851
In 0.000 0.329 0.149
Si 0.499 0.676 0.553
Si 0.500 0.226 0.447
Si 0.000 0.813 0.355
Si 0.999 0.173 0.645
Si 0.499 0.847 0.725
Si 0.500 0.563 0.275
Ni 0.999 0.671 0.658
Ni 0.000 0.323 0.342
Ni 0.999 0.471 0.499
Ni 0.999 0.969 0.501
Ni 0.500 0.042 0.283
Ni 0.499 0.336 0.716
In has 1 or 2 Si at 2.73–2.94 Å; Ni has 5 or 6 Si at 2.27–2.64 Å; Si–Si contacts of 2.57 Å; Ni–Ni contacts of 2.35 Å.

The relaxation of S12 on the coarser k-mesh, printed by the script:
step   energy/eV  volume/Å³  force/(eV/Å)  pressure/GPa  cycles
   1  -440.09946    498.904        0.1806        -0.706      18
   2  -440.15878    500.449        0.1617         -0.25      25
   3  -440.17098    499.722        0.0808         0.399      16
   4  -440.17525    500.756        0.0428         0.061      21
   5  -440.17518    501.671        0.0567          0.16      17
   6   -440.1734    503.071        0.0546        -0.361      19
   7  -440.17567    502.256        0.1033         0.499      14
   8  -440.17791    502.256        0.0255        -0.266      18
   9  -440.17958    500.787        0.0177        -0.533      21
  10  -440.07606    488.207        0.1288          2.45      23
  11  -440.17703    498.297        0.0307          0.41      18
  12  -440.17865    499.276        0.0301          0.39      20
  13  -440.07691    512.842        0.1833        -1.906      19
  14  -440.17867     501.83        0.0231        -0.257      22
  15  -440.18049    500.844         0.008        -0.101      22

VASP's OSZICAR for S12, on the final 6×6×3 k-mesh:
       N       E                     dE             d eps       ncg     rms          rms(c)
DAV:   1    -0.442670595380E+03   -0.44267E+03   -0.15348E+01 47880   0.822E+01    0.124E+01
DAV:   2    -0.450553885193E+03   -0.78833E+01   -0.40247E+01 38145   0.243E+02    0.373E+01
DAV:   3    -0.441229535261E+03    0.93243E+01   -0.59704E+01 35655   0.173E+02    0.116E+01
DAV:   4    -0.440312585434E+03    0.91695E+00   -0.39884E+00 38850   0.739E+01    0.527E+00
DAV:   5    -0.440304836422E+03    0.77490E-02   -0.15154E+00 44100   0.457E+01    0.475E+00
DAV:   6    -0.440204598190E+03    0.10024E+00   -0.87185E-01 46755   0.286E+01    0.209E+00
DAV:   7    -0.440259248921E+03   -0.54651E-01   -0.26725E-01 47130   0.160E+01    0.234E+00
DAV:   8    -0.440229400092E+03    0.29849E-01   -0.15982E-01 37500   0.184E+01    0.133E+00
DAV:   9    -0.440213319980E+03    0.16080E-01   -0.54405E-02 45210   0.101E+01    0.323E-01
DAV:  10    -0.440214926831E+03   -0.16069E-02   -0.20373E-02 48030   0.268E+00    0.233E-01
DAV:  11    -0.440214887714E+03    0.39117E-04   -0.34095E-03 36705   0.218E+00    0.170E-01
DAV:  12    -0.440214916170E+03   -0.28456E-04   -0.18348E-03 47640   0.135E+00    0.117E-01
DAV:  13    -0.440214898971E+03    0.17199E-04   -0.66833E-04 39060   0.105E+00    0.754E-02
DAV:  14    -0.440214942888E+03   -0.43916E-04   -0.45288E-04 45660   0.483E-01    0.308E-02
DAV:  15    -0.440214941469E+03    0.14190E-05   -0.10933E-04 35535   0.290E-01    0.262E-02
DAV:  16    -0.440214934087E+03    0.73814E-05   -0.33094E-05 24930   0.211E-01
   1 F= -.44021493E+03 E0= -.44018984E+03  d E =-.501830E-01

S13, as DFT relaxed it:
C2/m; a 9.415, b 7.457, c 14.323, α 90.0, β 96.4, γ 90.0
In 8j 0.295 0.749 0.597
In 4i 0.541 0.000 0.647
In 4i 0.043 0.000 0.647
Si 8j 0.390 0.750 0.054
Si 4i 0.361 0.000 0.854
Si 8j 0.294 0.750 0.227
Si 4i 0.861 0.000 0.854
Ni 4i 0.387 0.000 0.158
Ni 2b 0.500 0.000 0.000
Ni 4i 0.750 0.000 0.000
Ni 8j 0.450 0.750 0.785
Ni 4i 0.887 0.000 0.158
Ni 2a 0.000 0.000 0.000
In has 1 or 2 Si at 2.74–2.91 Å; Ni has 5 or 6 Si at 2.28–2.62 Å; Si–Si contacts of 2.57 Å; Ni–Ni contacts of 2.35 Å.

The relaxation of S13 on the coarser k-mesh, printed by the script:
step   energy/eV  volume/Å³  force/(eV/Å)  pressure/GPa  cycles
   1  -440.10541    497.671        0.1883        -0.683      18
   2  -440.17617    499.264        0.1091        -0.206      21
   3  -440.17987    498.851        0.0331         0.269      20
   4  -440.18304    499.467        0.0272         0.766      26
   5  -440.12748    504.065        0.1946        -1.478      21
   6  -440.18225    500.527        0.0426        -0.436      24
   7  -440.18267    500.202        0.0209        -0.145      16
   8  -440.18378    500.115        0.0117        -0.144      19
   9  -440.17796    499.828        0.0514        -0.087      24
  10  -440.18146    499.863        0.0214         0.701      17
  11  -440.17953    500.222        0.0433        -0.408      17
  12  -440.18106    500.142        0.0282        -0.604      19
  13  -440.18222    500.541        0.0251        -0.199      19
  14  -440.18254    500.611        0.0149         0.175      18
  15   -440.1828    500.664        0.0129          0.92      19
  16  -440.18312    500.115        0.0087        -0.221      17
  17  -440.18293    499.068        0.0062          0.03      28
  18   -440.1689    499.068        0.0802          0.14      19
  19  -440.17782    499.667        0.0098         0.016      22

VASP's OSZICAR for S13, on the final 6×6×3 k-mesh:
       N       E                     dE             d eps       ncg     rms          rms(c)
DAV:   1    -0.447397384230E+03   -0.44740E+03   -0.24169E+01 29180   0.118E+02    0.164E+01
DAV:   2    -0.464297079102E+03   -0.16900E+02   -0.79004E+01 23840   0.344E+02    0.568E+01
DAV:   3    -0.442338413392E+03    0.21959E+02   -0.68753E+01 23490   0.236E+02    0.190E+01
DAV:   4    -0.440692829297E+03    0.16456E+01   -0.87688E+00 28440   0.963E+01    0.849E+00
DAV:   5    -0.440369648037E+03    0.32318E+00   -0.24651E+00 24820   0.515E+01    0.604E+00
DAV:   6    -0.440274028642E+03    0.95619E-01   -0.11170E+00 26390   0.290E+01    0.435E+00
DAV:   7    -0.440199624757E+03    0.74404E-01   -0.63005E-01 29790   0.234E+01    0.196E+00
DAV:   8    -0.440308588576E+03   -0.10896E+00   -0.44192E-01 26920   0.283E+01    0.349E+00
DAV:   9    -0.440199600096E+03    0.10899E+00   -0.24307E-01 22480   0.223E+01    0.557E-01
DAV:  10    -0.440205462325E+03   -0.58622E-02   -0.72243E-02 28850   0.474E+00    0.461E-01
DAV:  11    -0.440205540082E+03   -0.77757E-04   -0.10440E-02 23620   0.288E+00    0.358E-01
DAV:  12    -0.440206406869E+03   -0.86679E-03   -0.47323E-03 25950   0.147E+00    0.424E-01
DAV:  13    -0.440205147336E+03    0.12595E-02   -0.24765E-03 26340   0.237E+00    0.162E-01
DAV:  14    -0.440205153024E+03   -0.56880E-05   -0.21682E-03 29260   0.126E+00    0.713E-02
DAV:  15    -0.440205133786E+03    0.19238E-04   -0.48202E-04 24630   0.491E-01    0.360E-02
DAV:  16    -0.440205099811E+03    0.33974E-04   -0.10518E-04 20030   0.250E-01    0.138E-02
DAV:  17    -0.440205089055E+03    0.10757E-04   -0.25871E-05 13200   0.121E-01    0.655E-03
DAV:  18    -0.440205095048E+03   -0.59933E-05   -0.83780E-06 10500   0.775E-02
   1 F= -.44020510E+03 E0= -.44017846E+03  d E =-.532798E-01

S14, as DFT relaxed it:
P1; a 6.008, b 6.013, c 28.075, α 93.7, β 90.7, γ 103.1
In 0.839 0.857 0.968
In 0.530 0.956 0.557
In 0.045 0.964 0.583
In 0.353 0.827 0.939
In 0.030 0.395 0.457
In 0.743 0.503 0.045
In 0.246 0.517 0.074
In 0.048 0.883 0.431
In 0.339 0.356 0.968
In 0.044 0.470 0.557
In 0.552 0.457 0.583
In 0.852 0.327 0.939
In 0.547 0.911 0.457
In 0.243 0.003 0.045
In 0.746 0.017 0.074
In 0.539 0.392 0.432
Si 0.299 0.282 0.735
Si 0.556 0.051 0.789
Si 0.543 0.586 0.836
Si 0.272 0.787 0.688
Si 0.659 0.880 0.647
Si 0.442 0.207 0.877
Si 0.993 0.343 0.227
Si 0.751 0.609 0.279
Si 0.238 0.645 0.326
Si 0.970 0.844 0.178
Si 0.861 0.435 0.140
Si 0.136 0.265 0.367
Si 0.799 0.782 0.735
Si 0.056 0.551 0.789
Si 0.043 0.086 0.836
Si 0.772 0.287 0.688
Si 0.159 0.381 0.647
Si 0.942 0.707 0.877
Si 0.493 0.843 0.227
Si 0.251 0.109 0.280
Si 0.737 0.145 0.326
Si 0.470 0.344 0.178
Si 0.361 0.935 0.140
Si 0.636 0.766 0.367
Ni 0.518 0.537 0.681
Ni 0.292 0.841 0.843
Ni 0.168 0.926 0.763
Ni 0.418 0.676 0.761
Ni 0.700 0.946 0.872
Ni 0.418 0.124 0.652
Ni 0.221 0.591 0.172
Ni 0.986 0.900 0.333
Ni 0.364 0.483 0.253
Ni 0.114 0.734 0.251
Ni 0.894 0.506 0.362
Ni 0.120 0.175 0.137
Ni 0.019 0.037 0.681
Ni 0.792 0.341 0.843
Ni 0.668 0.426 0.763
Ni 0.918 0.176 0.761
Ni 0.200 0.446 0.872
Ni 0.918 0.624 0.652
Ni 0.721 0.091 0.172
Ni 0.486 0.400 0.333
Ni 0.864 0.983 0.253
Ni 0.614 0.234 0.251
Ni 0.394 0.006 0.362
Ni 0.620 0.675 0.137
In has 1 to 3 Si at 2.73–3.51 Å (uncounted ones from 3.56); Ni has 4 to 6 Si at 2.27–2.63 Å; Si–Si contacts of 2.55–2.58 Å; Ni–Ni contacts of 2.35–2.36 Å.

The relaxation of S14 on the coarser k-mesh, printed by the script:
step   energy/eV  volume/Å³  force/(eV/Å)  pressure/GPa  cycles
   1  -880.01515    979.361        0.1945        -0.659      58
   2   -880.1266    981.245        0.1936        -0.113      22
   3  -880.16384    981.879        0.1481         0.172      21
   4  -880.16382    981.879        0.1472         0.171      26
   5  -880.17736    983.143         0.037         0.133      29
   6  -880.17857    985.395        0.0368         0.036      20

VASP's OSZICAR for S14, on the final 6×6×2 k-mesh:
       N       E                     dE             d eps       ncg     rms          rms(c)
DAV:   1    -0.107704867838E+04   -0.10770E+04   -0.13335E+02 67524   0.414E+02    0.128E+02
DAV:   2    -0.896229825106E+04   -0.78852E+04   -0.37417E+04 61116   0.332E+03    0.914E+02
DAV:   3    -0.558782052306E+04    0.33745E+04   -0.25791E+04 65982   0.148E+03    0.349E+02
DAV:   4    -0.308861966914E+03    0.52790E+04   -0.86682E+03 61320   0.140E+03    0.317E+02
DAV:   5    -0.595029482249E+03   -0.28617E+03   -0.10046E+04 68184   0.102E+03    0.227E+02
DAV:   6    -0.114610019379E+04   -0.55107E+03   -0.46549E+03 63372   0.805E+02    0.196E+02
DAV:   7    -0.103531343512E+04    0.11079E+03   -0.17004E+03 67392   0.678E+02    0.105E+02
DAV:   8    -0.975095453230E+03    0.60218E+02   -0.10016E+03 67572   0.396E+02    0.835E+01
DAV:   9    -0.949857366069E+03    0.25238E+02   -0.41938E+02 65520   0.300E+02    0.728E+01
DAV:  10    -0.937410361916E+03    0.12447E+02   -0.17840E+02 66744   0.170E+02    0.542E+01
DAV:  11    -0.937389217705E+03    0.21144E-01   -0.61731E+01 65172   0.119E+02    0.507E+01
DAV:  12    -0.924931766204E+03    0.12457E+02   -0.27670E+01 61872   0.103E+02    0.443E+01
DAV:  13    -0.903308637224E+03    0.21623E+02   -0.26591E+01 62184   0.106E+02    0.340E+01
DAV:  14    -0.885386460902E+03    0.17922E+02   -0.26283E+01 65064   0.109E+02    0.197E+01
DAV:  15    -0.883109659039E+03    0.22768E+01   -0.11673E+01 66444   0.556E+01    0.125E+01
DAV:  16    -0.882060487030E+03    0.10492E+01   -0.21651E+00 65316   0.270E+01    0.107E+01
DAV:  17    -0.882321228771E+03   -0.26074E+00   -0.14185E+00 50028   0.298E+01    0.118E+01
DAV:  18    -0.881664472711E+03    0.65676E+00   -0.86112E-01 64092   0.187E+01    0.107E+01
DAV:  19    -0.881140429992E+03    0.52404E+00   -0.50753E-01 65832   0.175E+01    0.907E+00
DAV:  20    -0.880387510369E+03    0.75292E+00   -0.74795E-01 64152   0.314E+01    0.528E+00
DAV:  21    -0.880401099988E+03   -0.13590E-01   -0.11530E+00 67968   0.172E+01    0.453E+00
DAV:  22    -0.880386680590E+03    0.14419E-01   -0.19005E-01 61200   0.790E+00    0.426E+00
DAV:  23    -0.880401940974E+03   -0.15260E-01   -0.53176E-02 66972   0.479E+00    0.415E+00
DAV:  24    -0.880392438834E+03    0.95021E-02   -0.40043E-02 60876   0.580E+00    0.383E+00
DAV:  25    -0.880354602354E+03    0.37836E-01   -0.46206E-02 53376   0.626E+00    0.328E+00
DAV:  26    -0.880321935248E+03    0.32667E-01   -0.29318E-02 61920   0.432E+00    0.286E+00
DAV:  27    -0.880289931233E+03    0.32004E-01   -0.12263E-02 66036   0.229E+00    0.256E+00
DAV:  28    -0.880279490200E+03    0.10441E-01   -0.72642E-03 63276   0.111E+00    0.242E+00
DAV:  29    -0.880278163212E+03    0.13270E-02   -0.22829E-03 52080   0.630E-01    0.242E+00
DAV:  30    -0.880275720394E+03    0.24428E-02   -0.43483E-04 52200   0.167E-01    0.239E+00
DAV:  31    -0.880275761308E+03   -0.40914E-04   -0.78756E-05 33744   0.131E-01    0.239E+00
DAV:  32    -0.880275472213E+03    0.28909E-03   -0.77881E-06 24288   0.665E-02    0.239E+00
DAV:  33    -0.880272677088E+03    0.27951E-02   -0.10640E-04 37212   0.359E-01    0.236E+00
DAV:  34    -0.880265475098E+03    0.72020E-02   -0.58852E-04 57192   0.570E-01    0.227E+00
DAV:  35    -0.880220332938E+03    0.45142E-01   -0.21105E-02 59652   0.382E+00    0.166E+00
DAV:  36    -0.880197517829E+03    0.22815E-01   -0.22347E-02 61884   0.315E+00    0.114E+00
DAV:  37    -0.880192260748E+03    0.52571E-02   -0.11600E-02 61392   0.155E+00    0.913E-01
DAV:  38    -0.880188220297E+03    0.40405E-02   -0.24938E-03 57024   0.106E+00    0.804E-01
DAV:  39    -0.880186187612E+03    0.20327E-02   -0.17391E-03 54348   0.831E-01    0.750E-01
DAV:  40    -0.880182023354E+03    0.41643E-02   -0.26692E-03 61884   0.124E+00    0.582E-01
DAV:  41    -0.880179245622E+03    0.27777E-02   -0.35832E-03 59280   0.128E+00    0.459E-01
DAV:  42    -0.880178503271E+03    0.74235E-03   -0.31737E-03 53460   0.849E-01    0.445E-01
DAV:  43    -0.880178265933E+03    0.23734E-03   -0.95785E-04 61956   0.351E-01    0.424E-01
DAV:  44    -0.880178299881E+03   -0.33948E-04   -0.95976E-05 34848   0.162E-01    0.420E-01
DAV:  45    -0.880178292820E+03    0.70609E-05   -0.17636E-05 24024   0.997E-02
   1 F= -.88017829E+03 E0= -.88012327E+03  d E =-.110053E+00

S15, as DFT relaxed it:
Cm; a 9.386, b 7.470, c 14.489, α 90.0, β 99.8, γ 90.0
In 4b 0.016 0.749 0.902
In 4b 0.054 0.750 0.098
In 2a 0.326 0.500 0.149
In 2a 0.760 0.500 0.852
In 2a 0.827 0.500 0.149
In 2a 0.262 0.500 0.851
Si 4b 0.886 0.250 0.447
Si 4b 0.164 0.750 0.553
Si 2a 0.917 0.500 0.645
Si 2a 0.091 0.500 0.355
Si 4b 0.214 0.750 0.274
Si 4b 0.082 0.750 0.725
Si 2a 0.417 0.500 0.645
Si 2a 0.591 0.500 0.355
Ni 2a 0.336 0.500 0.342
Ni 2a 0.668 0.500 0.658
Ni 2a 0.016 0.500 0.502
Ni 2a 0.765 0.500 0.499
Ni 4b 0.838 0.250 0.717
Ni 4b 0.974 0.250 0.284
Ni 2a 0.836 0.500 0.342
Ni 2a 0.168 0.500 0.658
Ni 2a 0.516 0.500 0.502
Ni 2a 0.265 0.500 0.499
In has 1 or 2 Si at 2.73–2.94 Å; Ni has 5 or 6 Si at 2.27–2.64 Å; Si–Si contacts of 2.57 Å; Ni–Ni contacts of 2.35 Å.

The relaxation of S15 on the coarser k-mesh, printed by the script:
step   energy/eV  volume/Å³  force/(eV/Å)  pressure/GPa  cycles
   1  -440.09946    498.904        0.1806        -0.706      18
   2  -440.15878    500.449        0.1617         -0.25      25
   3  -440.17098    499.722        0.0808         0.399      16
   4  -440.17525    500.756        0.0428         0.061      21
   5  -440.17517    501.671        0.0567         0.152      17
   6  -440.17336        503        0.0528        -0.215      17
   7  -440.17599    502.201        0.0137        -0.613      25
   8  -440.14395    496.621         0.311         0.576      19
   9  -440.17572    500.584         0.064        -0.088      22
  10   -440.1773    500.664        0.0639         3.759      14
  11  -440.17835    500.664        0.0319        -0.035      18
  12  -440.17899    500.568        0.0249        -0.081      22

VASP's OSZICAR for S15, on the final 6×6×3 k-mesh:
       N       E                     dE             d eps       ncg     rms          rms(c)
DAV:   1    -0.441382703827E+03   -0.44138E+03   -0.11426E+01 47670   0.803E+01    0.113E+01
DAV:   2    -0.447334978049E+03   -0.59523E+01   -0.19732E+01 36315   0.231E+02    0.321E+01
DAV:   3    -0.440448917480E+03    0.68861E+01   -0.21818E+01 34680   0.148E+02    0.746E+00
DAV:   4    -0.440210550107E+03    0.23837E+00   -0.16604E+00 40800   0.495E+01    0.409E+00
DAV:   5    -0.440324165061E+03   -0.11361E+00   -0.11748E+00 45510   0.363E+01    0.365E+00
DAV:   6    -0.440286415714E+03    0.37749E-01   -0.61539E-01 44865   0.270E+01    0.290E+00
DAV:   7    -0.440220103757E+03    0.66312E-01   -0.18135E-01 38460   0.186E+01    0.115E+00
DAV:   8    -0.440213970258E+03    0.61335E-02   -0.71329E-02 47265   0.668E+00    0.361E-01
DAV:   9    -0.440215173049E+03   -0.12028E-02   -0.16293E-02 47610   0.299E+00    0.292E-01
DAV:  10    -0.440215082005E+03    0.91044E-04   -0.63747E-03 38580   0.314E+00    0.227E-01
DAV:  11    -0.440214911864E+03    0.17014E-03   -0.34094E-03 45795   0.169E+00    0.872E-02
DAV:  12    -0.440215029526E+03   -0.11766E-03   -0.11890E-03 45180   0.108E+00    0.795E-02
DAV:  13    -0.440215039212E+03   -0.96858E-05   -0.35992E-04 37875   0.676E-01    0.325E-02
DAV:  14    -0.440215056661E+03   -0.17449E-04   -0.15337E-04 35430   0.302E-01    0.330E-02
DAV:  15    -0.440215053300E+03    0.33613E-05   -0.47704E-05 26070   0.281E-01
   1 F= -.44021505E+03 E0= -.44018997E+03  d E =-.501648E-01

S16, as DFT relaxed it:
P2/m; a 4.700, b 3.739, c 14.302, α 90.0, β 96.2, γ 90.0
In 2n 0.595 0.500 0.597
In 2m 0.088 0.000 0.647
Si 2n 0.779 0.500 0.054
Si 2m 0.725 0.000 0.854
Si 2n 0.586 0.500 0.227
Ni 2m 0.771 0.000 0.158
Ni 1a 0.000 0.000 0.000
Ni 1d 0.500 0.000 0.000
Ni 2n 0.902 0.500 0.784
In has 1 or 2 Si at 2.75–2.91 Å; Ni has 5 or 6 Si at 2.28–2.62 Å; Si–Si contacts of 2.57 Å; Ni–Ni contacts of 2.35 Å.

The relaxation of S16 on the coarser k-mesh, printed by the script:
step   energy/eV  volume/Å³  force/(eV/Å)  pressure/GPa  cycles
   1  -440.10541    497.671        0.1883        -0.683      18
   2  -440.17612     499.24        0.1088        -0.172      21
   3  -440.18089    499.041         0.025         0.193      19
   4  -440.18288    499.587        0.0275         0.385      21
   5  -440.14842     503.55        0.1429         3.974      25
   6  -440.00703    507.651        0.2956        -1.908      34
   7  -440.13854    503.958        0.1522        -1.317      17
   8  -440.13079    503.947         0.136        -1.231      17
   9  -440.15155    503.589        0.0906        -1.016      16
  10  -440.17542    502.238         0.043         -0.22      17
  11  -440.18259    499.587        0.0277         0.052      21
  12  -440.18315    499.619        0.0121        -0.119      23
  13  -440.17123    499.467        0.1184         -0.17      20
  14   -440.1828    499.595        0.0312        -0.165      16
  15  -440.18292    499.257        0.0177        -0.412      17
  16  -440.17347    495.915        0.0504          0.72      19
  17  -440.18239    498.426         0.022         0.004      15
  18  -440.17557    496.651        0.0462         0.377      19
  19  -440.18162    498.207        0.0194         0.253      19
  20  -440.18189    498.634        0.0302         2.146      17
  21  -440.14171    506.153        0.0891        -1.448      22
  22  -440.17494    502.877        0.0404        -0.684      19
  23  -440.18081    500.893        0.0425        -0.446      15
  24  -440.18088    498.175         0.049         0.426      19
  25  -440.18251    498.919        0.0298        -0.072      23
  26  -440.16809    498.919        0.0805         0.098      17
  27  -440.17769    499.487        0.0094         0.168      19
  28  -440.17774    500.418         0.011        -0.025      24
  29  -440.17625    501.973        0.0186        -0.152      18
  30  -440.17755    501.052        0.0063        -0.257      24
  31  -440.17807    500.526        0.0077        -0.549      30
  32  -220.06692    250.263        0.1242        -0.111      17
  33  -220.07274    250.446        0.0235         0.217      14
  34  -220.07351    251.108        0.0224         0.369      16
  35  -220.03328    256.757        0.0834        -1.763      17
  36  -220.07218    251.877        0.0136        -0.393      19
  37  -220.07311    251.488        0.0148        -0.208      20
  38  -220.07306    251.364        0.0126        -0.115      18
  39  -220.07358    251.104        0.0143         0.025      19
  40  -220.08588    251.104        0.1417         -0.34      18
  41  -220.09607    249.875        0.0467         0.162      16
  42  -220.09761    250.039        0.0327         0.063      18
  43  -220.07624    250.457        0.0887        -0.541      21
  44  -220.09766    249.916        0.0414        -0.156      18
  45  -220.09823    249.741        0.0127         0.123      16
  46  -220.09813    249.831        0.0072        -0.012      20

VASP's OSZICAR for S16, on the final 9×7×3 k-mesh:
       N       E                     dE             d eps       ncg     rms          rms(c)
DAV:   1    -0.235877315226E+03   -0.23588E+03   -0.42941E+01 25000   0.206E+02    0.219E+01
DAV:   2    -0.267568960366E+03   -0.31692E+02   -0.13702E+02 19660   0.560E+02    0.758E+01
DAV:   3    -0.226710105682E+03    0.40859E+02   -0.15597E+02 21050   0.388E+02    0.328E+01
DAV:   4    -0.222358849715E+03    0.43513E+01   -0.25196E+01 23110   0.160E+02    0.134E+01
DAV:   5    -0.220963204754E+03    0.13956E+01   -0.41682E+00 21055   0.107E+02    0.908E+00
DAV:   6    -0.220521684562E+03    0.44152E+00   -0.18213E+00 22730   0.459E+01    0.593E+00
DAV:   7    -0.220167943613E+03    0.35374E+00   -0.74993E-01 24130   0.329E+01    0.286E+00
DAV:   8    -0.220147708043E+03    0.20236E-01   -0.46535E-01 22970   0.324E+01    0.246E+00
DAV:   9    -0.220110903512E+03    0.36805E-01   -0.21227E-01 20930   0.247E+01    0.993E-01
DAV:  10    -0.220112603970E+03   -0.17005E-02   -0.97250E-02 24550   0.120E+01    0.772E-01
DAV:  11    -0.220115580404E+03   -0.29764E-02   -0.22467E-02 24640   0.408E+00    0.779E-01
DAV:  12    -0.220109539227E+03    0.60412E-02   -0.12623E-02 25270   0.447E+00    0.228E-01
DAV:  13    -0.220109553653E+03   -0.14425E-04   -0.41280E-03 24140   0.205E+00    0.943E-02
DAV:  14    -0.220109514237E+03    0.39416E-04   -0.56486E-04 22080   0.844E-01    0.474E-02
DAV:  15    -0.220109527218E+03   -0.12982E-04   -0.13410E-04 22030   0.350E-01    0.477E-02
DAV:  16    -0.220109522419E+03    0.47992E-05   -0.97931E-05 18560   0.407E-01    0.531E-03
DAV:  17    -0.220109521803E+03    0.61607E-06   -0.68328E-06  9100   0.132E-01
   1 F= -.22010952E+03 E0= -.22009780E+03  d E =-.234517E-01

S17, as DFT relaxed it:
P2/m; a 4.699, b 3.738, c 14.295, α 90.0, β 96.2, γ 90.0
In 2m 0.094 0.000 0.597
In 2n 0.412 0.500 0.353
Si 2m 0.279 0.000 0.054
Si 2n 0.224 0.500 0.854
Si 2m 0.087 0.000 0.227
Ni 2n 0.272 0.500 0.158
Ni 1e 0.500 0.500 0.000
Ni 1b 0.000 0.500 0.000
Ni 2m 0.402 0.000 0.784
In has 1 or 2 Si at 2.74–2.91 Å; Ni has 5 or 6 Si at 2.28–2.62 Å; Si–Si contacts of 2.57 Å; Ni–Ni contacts of 2.35 Å.

The relaxation of S17 on the coarser k-mesh, printed by the script:
step   energy/eV  volume/Å³  force/(eV/Å)  pressure/GPa  cycles
   1  -220.01961    249.196          0.22         -0.52      17
   2  -220.07038    250.697        0.1406         0.037      18
   3  -220.07289    250.732        0.0204         0.032      20
   4  -220.07367    250.762        0.0156         0.293      16
   5  -220.05922    251.687        0.2123        -0.321      23
   6  -220.07354    250.983         0.039        -0.029      16
   7  -220.05634    252.219        0.1554        -0.732      19
   8  -220.07293    251.194        0.0211        -0.183      17
   9  -220.07352    251.098        0.0173        -1.601      17
  10  -220.06142    249.873         0.089         0.627      17
  11  -220.07339    250.714        0.0168        -0.014      21
  12  -220.08552    250.714        0.1402         0.008      19
  13  -220.09623    250.261        0.0283        -0.001      16
  14  -220.09758    250.152        0.0316        -0.002      18
  15  -220.08009    249.248        0.1061        -0.128      20
  16  -220.06143    250.152         0.145         0.128      18
  17  -220.07134    250.817         0.028        -0.034      15
  18  -220.07351    250.852        0.0262        -0.001      19
  19  -220.07083    251.167        0.0465        -0.009      18
  20  -220.07331    250.948        0.0084         0.004      15
  21  -220.08582    250.948        0.1411        -0.111      18
  22  -220.09567    250.156        0.0688        -0.086      15
  23  -220.09695     249.89         0.026         0.098      19
  24  -220.09698    249.879        0.0449        -0.528      21
  25  -220.09589    249.205        0.0768         0.106      16
  26  -220.09753    249.584        0.0193         0.163      18
  27  -220.09803    249.678        0.0274         0.003      19
  28   -220.0982    249.623        0.0109         0.062      19

VASP's OSZICAR for S17, on the final 9×7×3 k-mesh:
       N       E                     dE             d eps       ncg     rms          rms(c)
DAV:   1    -0.235790466348E+03   -0.23579E+03   -0.42650E+01 43250   0.207E+02    0.219E+01
DAV:   2    -0.266690059875E+03   -0.30900E+02   -0.13624E+02 33600   0.561E+02    0.749E+01
DAV:   3    -0.226679619453E+03    0.40010E+02   -0.14506E+02 36460   0.389E+02    0.329E+01
DAV:   4    -0.222242308857E+03    0.44373E+01   -0.24255E+01 39745   0.156E+02    0.131E+01
DAV:   5    -0.220926622786E+03    0.13157E+01   -0.41543E+00 37950   0.102E+02    0.886E+00
DAV:   6    -0.220502211096E+03    0.42441E+00   -0.16219E+00 39440   0.450E+01    0.584E+00
DAV:   7    -0.220152209986E+03    0.35000E+00   -0.77429E-01 42010   0.328E+01    0.264E+00
DAV:   8    -0.220108065054E+03    0.44145E-01   -0.32274E-01 41580   0.194E+01    0.107E+00
DAV:   9    -0.220112965994E+03   -0.49009E-02   -0.11577E-01 40700   0.124E+01    0.954E-01
DAV:  10    -0.220110834635E+03    0.21314E-02   -0.40881E-02 41220   0.864E+00    0.607E-01
DAV:  11    -0.220118285017E+03   -0.74504E-02   -0.23302E-02 41780   0.343E+00    0.949E-01
DAV:  12    -0.220109716221E+03    0.85688E-02   -0.36032E-02 42750   0.819E+00    0.204E-01
DAV:  13    -0.220110061343E+03   -0.34512E-03   -0.56141E-03 43000   0.909E-01    0.198E-01
DAV:  14    -0.220109572908E+03    0.48844E-03   -0.95079E-04 37090   0.145E+00    0.424E-02
DAV:  15    -0.220109606840E+03   -0.33932E-04   -0.32382E-04 37580   0.557E-01    0.634E-02
DAV:  16    -0.220109600142E+03    0.66978E-05   -0.58091E-05 30070   0.296E-01    0.345E-02
DAV:  17    -0.220109597132E+03    0.30096E-05   -0.20339E-05 21610   0.139E-01
   1 F= -.22010960E+03 E0= -.22009784E+03  d E =-.235113E-01

S28, as DFT relaxed it:
C2/m; a 27.456, b 3.745, c 4.716, α 90.0, β 96.6, γ 90.0
In 4i 0.290 0.000 0.665
In 4i 0.182 0.000 0.815
Si 4i 0.026 0.500 0.759
Si 4i 0.423 0.500 0.679
Si 4i 0.116 0.500 0.056
Ni 4i 0.082 0.000 0.825
Ni 2c 0.000 0.000 0.500
Ni 2a 0.000 0.000 0.000
Ni 4i 0.383 0.000 0.460
In has 1 or 3 Si at 2.77–3.50 Å; Ni has 4 or 6 Si at 2.28–2.45 Å; Si–Si contacts of 2.56 Å.

The relaxation of S28 on the coarser k-mesh, printed by the script:
step   energy/eV  volume/Å³  force/(eV/Å)  pressure/GPa  cycles
   1  -219.89654    240.723        0.2135        -0.747      16
   2  -219.91637    239.448        0.0541         0.135      17
   3  -219.91676    239.974          0.06         0.288      17
   4  -219.92053    240.114        0.0113        -0.003      19
   5  -219.93861    240.114        0.1462         -0.39      17
   6  -219.94566    240.204        0.0712         0.463      19
   7  -219.89496    240.204        0.1627         0.499      18
   8  -219.91646    240.135        0.0639        -0.084      18
   9  -219.91836    240.173        0.0522         -0.05      16
  10  -219.91967    240.223         0.018         0.021      17
  11  -219.93783    240.223        0.1455        -0.136      18
  12  -219.94733    240.814        0.0578         0.201      18
  13  -219.94868     240.42        0.0471         0.137      18
  14  -219.95187    240.836        0.0112        -0.019      17

VASP's OSZICAR for S28, on the final 9×7×3 k-mesh:
       N       E                     dE             d eps       ncg     rms          rms(c)
DAV:   1    -0.227826189162E+03   -0.22783E+03   -0.25338E+01 39100   0.160E+02    0.174E+01
DAV:   2    -0.246335084378E+03   -0.18509E+02   -0.86980E+01 31260   0.441E+02    0.581E+01
DAV:   3    -0.223243884312E+03    0.23091E+02   -0.94453E+01 30050   0.324E+02    0.237E+01
DAV:   4    -0.220910367608E+03    0.23335E+01   -0.12406E+01 35705   0.121E+02    0.927E+00
DAV:   5    -0.220411867348E+03    0.49850E+00   -0.22203E+00 34310   0.696E+01    0.697E+00
DAV:   6    -0.220149212163E+03    0.26266E+00   -0.94068E-01 36150   0.354E+01    0.438E+00
DAV:   7    -0.219965916511E+03    0.18330E+00   -0.52721E-01 36810   0.315E+01    0.182E+00
DAV:   8    -0.220026625175E+03   -0.60709E-01   -0.41075E-01 37420   0.320E+01    0.281E+00
DAV:   9    -0.219961696908E+03    0.64928E-01   -0.17216E-01 31540   0.236E+01    0.533E-01
DAV:  10    -0.219968263291E+03   -0.65664E-02   -0.45638E-02 38220   0.557E+00    0.607E-01
DAV:  11    -0.219968067135E+03    0.19616E-03   -0.82695E-03 35020   0.360E+00    0.486E-01
DAV:  12    -0.219965705124E+03    0.23620E-02   -0.52743E-03 38180   0.322E+00    0.126E-01
DAV:  13    -0.219965795653E+03   -0.90529E-04   -0.16822E-03 37250   0.818E-01    0.564E-02
DAV:  14    -0.219965810240E+03   -0.14587E-04   -0.16691E-04 30210   0.316E-01    0.497E-02
DAV:  15    -0.219965813798E+03   -0.35585E-05   -0.43690E-05 25350   0.344E-01
   1 F= -.21996581E+03 E0= -.21995187E+03  d E =-.278820E-01
